# A search under pressure: Yb8Sm4Eu15

DFT here is VASP in r²SCAN+rVV10.

Yb at 5 GPa, as DFT relaxed it:
Im-3m; a 3.817, b 3.817, c 3.817, α 90.0, β 90.0, γ 90.0
Yb 2a 0.000 0.000 0.000
Yb has 14 neighbours at 3.31–3.82 Å.

VASP's OSZICAR for Yb at 5 GPa, and the stress from its OUTCAR, to which the script adds a correction for the finite basis (the Pulay stress):
       N       E                     dE             d eps       ncg     rms          rms(c)
DAV:   1    -0.346488686260E+02   -0.34649E+02   -0.28662E-01  6400   0.558E+00    0.390E+00
DAV:   2    -0.346529352945E+02   -0.40667E-02   -0.26974E-02  7432   0.105E+00    0.406E+00
DAV:   3    -0.346528110932E+02    0.12420E-03   -0.98810E-04  7520   0.149E-01    0.422E+00
DAV:   4    -0.346547602436E+02   -0.19492E-02   -0.59246E-04  6936   0.454E-01    0.189E+00
DAV:   5    -0.346554152077E+02   -0.65496E-03   -0.83439E-04  8512   0.490E-01    0.641E-01
DAV:   6    -0.346554680685E+02   -0.52861E-04   -0.87341E-05  8104   0.131E-01    0.829E-01
DAV:   7    -0.346554113973E+02    0.56671E-04   -0.40332E-05  7832   0.129E-01    0.575E-01
DAV:   8    -0.346553426529E+02    0.68744E-04   -0.18564E-04  7488   0.290E-01    0.976E-02
DAV:   9    -0.346553436442E+02   -0.99136E-06   -0.78485E-06  7784   0.407E-02    0.131E-01
DAV:  10    -0.346553475816E+02   -0.39374E-05   -0.16283E-05  7176   0.896E-02    0.361E-02
DAV:  11    -0.346553452879E+02    0.22938E-05   -0.18688E-06  7856   0.272E-02    0.214E-02
DAV:  12    -0.346553457862E+02   -0.49836E-06   -0.62661E-08  3864   0.569E-03    0.122E-02
DAV:  13    -0.346553461727E+02   -0.38648E-06   -0.26800E-08  3696   0.198E-03    0.439E-03
DAV:  14    -0.346553465048E+02   -0.33206E-06   -0.27798E-08  2880   0.337E-03    0.183E-03
DAV:  15    -0.346553464052E+02    0.99558E-07   -0.12288E-08  2800   0.211E-03
   1 F= -.34655346E+02 E0= -.34652827E+02  d E =-.503975E-02
  in kB      40.85471    40.85471    40.85471    -0.00000     0.00000    -0.00000
  external pressure =       40.85 kB  Pullay stress =        0.00 kB

Eu at 5 GPa, as DFT relaxed it:
P63/mmc; a 3.623, b 3.623, c 5.769, α 90.0, β 90.0, γ 120.0
Eu 2d 0.333 0.667 0.750
Eu has 12 neighbours at 3.56–3.62 Å.

VASP's OSZICAR for Eu at 5 GPa, and the stress from its OUTCAR, to which the script adds a correction for the finite basis (the Pulay stress):
       N       E                     dE             d eps       ncg     rms          rms(c)
DAV:   1     0.329011693552E+03    0.32901E+03   -0.15938E+04 10936   0.146E+03
DAV:   2    -0.860130198225E+01   -0.33761E+03   -0.30151E+03 10416   0.302E+02
DAV:   3    -0.739983516798E+02   -0.65397E+02   -0.59651E+02 12080   0.136E+02
DAV:   4    -0.783919104271E+02   -0.43936E+01   -0.42138E+01 14248   0.429E+01
DAV:   5    -0.786773716545E+02   -0.28546E+00   -0.28311E+00 17840   0.724E+00
DAV:   6    -0.787027589142E+02   -0.25387E-01   -0.25355E-01 16264   0.220E+00    0.530E+01
DAV:   7    -0.769142888179E+02    0.17885E+01   -0.11251E+01 14720   0.368E+01    0.405E+01
DAV:   8    -0.775977819054E+02   -0.68349E+00   -0.22579E+00 13928   0.149E+01    0.297E+01
DAV:   9    -0.776882867648E+02   -0.90505E-01   -0.11237E+00 15680   0.102E+01    0.360E+01
DAV:  10    -0.788094839268E+02   -0.11212E+01   -0.52391E+00 13216   0.273E+01    0.179E+01
DAV:  11    -0.789866091991E+02   -0.17713E+00   -0.51419E-01 16344   0.466E+00    0.255E+01
DAV:  12    -0.778950059135E+02    0.10916E+01   -0.13242E+00 13608   0.125E+01    0.106E+01
DAV:  13    -0.778289834397E+02    0.66022E-01   -0.14412E-01 16424   0.329E+00    0.894E+00
DAV:  14    -0.777666667749E+02    0.62317E-01   -0.28369E-02 15560   0.185E+00    0.580E+00
DAV:  15    -0.776834649688E+02    0.83202E-01   -0.68475E-02 13752   0.314E+00    0.426E+00
DAV:  16    -0.776689468270E+02    0.14518E-01   -0.31712E-02 16728   0.165E+00    0.320E+00
DAV:  17    -0.776678807401E+02    0.10661E-02   -0.73914E-03 16632   0.730E-01    0.151E+00
DAV:  18    -0.776680982441E+02   -0.21750E-03   -0.12842E-03 17792   0.171E-01    0.848E-01
DAV:  19    -0.776678301164E+02    0.26813E-03   -0.10042E-03 14872   0.363E-01    0.296E-01
DAV:  20    -0.776678862825E+02   -0.56166E-04   -0.19641E-04 17608   0.140E-01    0.341E-01
DAV:  21    -0.776678704234E+02    0.15859E-04   -0.44059E-05 16408   0.551E-02    0.113E-01
DAV:  22    -0.776678743866E+02   -0.39632E-05   -0.79969E-06 17496   0.169E-02    0.551E-02
DAV:  23    -0.776678725695E+02    0.18171E-05   -0.47494E-06 14640   0.239E-02    0.382E-02
DAV:  24    -0.776678724323E+02    0.13720E-06   -0.61681E-07  8976   0.529E-03
   1 F= -.77667872E+02 E0= -.77659356E+02  d E =-.170327E-01  mag=    15.6981
  in kB      41.66152    41.66152    39.87480     0.00000     0.00000     0.00000
  external pressure =       41.07 kB  Pullay stress =        0.00 kB

Sm at 5 GPa, as DFT relaxed it:
P63/mmc; a 3.485, b 3.485, c 11.262, α 90.0, β 90.0, γ 120.0
Sm 2a 0.000 0.000 0.000
Sm 2c 0.333 0.667 0.250
Sm has 12 neighbours at 3.46–3.48 Å.

VASP's OSZICAR for Sm at 5 GPa, and the stress from its OUTCAR, to which the script adds a correction for the finite basis (the Pulay stress):
       N       E                     dE             d eps       ncg     rms          rms(c)
DAV:   1    -0.117772553493E+03   -0.11777E+03   -0.92566E-01  2744   0.583E+00    0.688E-01
DAV:   2    -0.117772729703E+03   -0.17621E-03   -0.17943E-02  2944   0.894E-01    0.400E-01
DAV:   3    -0.117772641774E+03    0.87929E-04   -0.69875E-03  2928   0.505E-01    0.141E-01
DAV:   4    -0.117772760533E+03   -0.11876E-03   -0.17311E-03  2856   0.260E-01    0.337E-02
DAV:   5    -0.117772784917E+03   -0.24384E-04   -0.25697E-04  2848   0.896E-02    0.277E-02
DAV:   6    -0.117772784707E+03    0.21037E-06   -0.28381E-05  2832   0.320E-02    0.642E-03
DAV:   7    -0.117772786947E+03   -0.22395E-05   -0.32978E-06  2480   0.915E-03    0.143E-03
DAV:   8    -0.117772786611E+03    0.33545E-06   -0.22905E-07  1464   0.323E-03
   1 F= -.11777279E+03 E0= -.11776335E+03  d E =-.188758E-01
  in kB      52.98476    52.98476    48.46733    -0.00000    -0.00000     0.00000
  external pressure =       51.48 kB  Pullay stress =        0.00 kB
